# The study of a defect in HSE06 for S3: TlPd2Cl5

Its self-consistent runs, the preliminary ones and those for corrections included. Energies and band edges depend on the cutoff and k-points, and different programs and functionals share no zero. A gap that is reported also takes in k-points off these meshes
| Program | Functional | Cutoff (eV) | Cell | Å³/atom | k-points | Energy (eV) | Band edges on its mesh (eV) | Pressure (GPa) | Largest force (eV/Å) |
| --- | --- | --- | --- | --- | --- | --- | --- | --- | --- |
| Our DFT code | r2scan+rvv10 | 500 | Tl2Pd4Cl10 | 23.811 | 18 | −61688.45669 | 5.4531 6.5808 | 0.016 | 0.0285 |
| Our DFT code | r2scan+rvv10 | 500 | Tl2Pd4Cl10 | 23.782 | 18 | −61688.45722 | 5.4642 6.5903 | 0.000 | 0.0004 |
| Our DFT code | r2scan+rvv10 | 500 | Tl2Pd4Cl10 | 23.782 | 61 | −61688.45729 | 5.4513 6.5390 | 0.000 | 0.0005 |
| Our DFT code | r2scan (the frozen core as stored) | 500 | Tl2Pd4Cl10 | 23.782 | 18 | −61708.16487 | 5.4747 6.6103 | 1.039 | 0.0217 |
| Our DFT code | r2scan (the frozen core as stored) | 500 | Tl2Pd4Cl10 | 23.782 | 61 | −61708.16493 | 5.4620 6.5571 | 1.039 | 0.0218 |
| Our DFT code | r2scan (the frozen core as stored) | 500 | Tl2Pd4Cl10 | 23.782 | 61 | −61708.16493 | 5.4620 6.5571 |  |  |
| Our DFT code | hse06 (the frozen core as stored) | 500 | Tl2Pd4Cl10 | 23.782 | 14 | −61609.12583 | 4.7531 7.0567 |  |  |
| Our DFT code | r2scan (the frozen core as stored) | 500 | Tl2Pd4Cl10 | 23.782 | 31 | −61708.16494 | 5.4705 6.5711 | 1.039 | 0.0218 |
| VASP | r2scan | 330 | Tl2Pd4Cl10 | 23.782 | 31 | −271.26412 |  | 0.721 | 0.0371 |
| VASP | r2scan+rvv10 | 330 | Tl2Pd4Cl10 | 23.782 | 31 | −267.20332 |  | −0.241 | 0.0169 |
| Our DFT code | r2scan | 500 | Tl2Pd4Cl10 | 23.782 | 18 | −61708.18905 | 5.4788 6.6156 | 1.063 | 0.0183 |
| Our DFT code | r2scan | 500 | Tl2Pd4Cl10 | 23.782 | 61 | −61708.18911 | 5.4659 6.5623 | 1.063 | 0.0183 |
| Our DFT code | r2scan | 500 | Tl2Pd4Cl10 | 23.782 | 18 | −61708.18905 | 5.4788 6.6155 |  |  |
| Our DFT code | r2scan | 500 | Tl2Pd4Cl10 | 23.782 | 18 | −61708.18905 | 5.4788 6.6156 |  |  |
| Our DFT code | r2scan | 500 | Tl2Pd4Cl10 | 23.782 | 37 | −61708.18909 | 5.4749 6.6079 |  |  |

Its other runs
| Program | Run | Functional | Cutoff or basis | Atoms | k-mesh | Charge | Energy (eV) | Levels round the gap (eV) |
| --- | --- | --- | --- | --- | --- | --- | --- | --- |
| VASP | supercell | pbesol | 300 eV | 48 | one point |  | −176.51972 | 2.409 2.461 3.490 3.675 |
| VASP | supercell | pbesol | 300 eV | 48 | one point | +1 | −175.99352 | 2.378 2.509 2.988 3.571 |
| VASP | supercell | pbesol | 300 eV | 48 | one point | +1 | −176.27840 | 2.417 2.510 3.090 3.453 |
| VASP | supercell | pbesol | 300 eV | 48 | one point | -1 | −170.39829 | 2.417 2.801 3.462 3.624 |
| VASP | supercell | pbesol | 300 eV | 48 | one point | -1 | −170.40333 | 2.421 2.793 3.466 3.628 |
| VASP | supercell | pbesol | 300 eV | 48 | one point | -1 | −170.40293 | 2.421 2.784 3.471 3.628 |
| VASP | supercell | pbesol | 300 eV | 48 | one point | -1 | −170.39983 | 2.419 2.789 3.464 3.627 |
| VASP | supercell | pbesol | 300 eV | 48 | one point | -1 | −170.40237 | 2.420 2.790 3.466 3.628 |
| VASP | supercell | pbesol | 300 eV | 48 | one point |  | −173.30688 | 2.453 2.857 3.429 3.634; 2.372 2.458 3.031 3.457 |
| VASP | supercell | pbesol | 300 eV | 48 | one point |  | −173.30595 | 2.448 2.853 3.430 3.632; 2.367 2.453 3.026 3.458 |
| VASP | supercell | pbesol | 300 eV | 48 | one point |  | −173.30537 | 2.454 2.855 3.429 3.634; 2.374 2.459 3.029 3.457 |
| VASP | supercell | r2scan+rvv10 | 330 eV | 48 | one point |  | −801.62147 | 2.499 2.539 3.739 3.913 |
| VASP | supercell | r2scan+rvv10 | 330 eV | 48 | one point | +1 | −835.10078 | 2.569 2.660 3.564 3.747 |
| VASP | supercell | r2scan+rvv10 | 330 eV | 48 | one point | -1 | −828.63101 | 2.537 2.970 3.756 3.915 |
| VASP | supercell | r2scan+rvv10 | 330 eV | 48 | one point |  | −831.81335 | 2.584 3.039 3.701 3.924; 2.511 2.589 3.407 3.751 |
| VASP | supercell | pbesol | 300 eV | 48 | one point |  | −176.51758 | 2.410 2.462 3.494 3.678 |
| VASP | supercell | hse06 | 330 eV | 48 | one point | +1 | −201.39964 | 1.802 1.893 3.720 4.198 |
| VASP | supercell | hse06 | 330 eV | 48 | one point |  | −202.25339 | 1.683 1.760 4.207 4.394 |
| VASP | supercell | hse06 | 330 eV | 48 | one point |  | −198.06459 | 1.816 2.609 4.158 4.404; 1.743 1.822 3.559 4.198 |
| VASP | supercell | hse06 | 330 eV | 48 | one point | -1 | −194.95229 | 1.802 2.568 4.203 4.374 |
